# A comparison of methods: Ca9Ge4Kr5O27 (part 1 of 2)

The nominal charges in Ca9Ge4Kr5O27 are Ca +2, Ge +4, Kr +4 and O -2.

VASP's OUTCAR for polymorph S53, relaxed in r2SCAN+D3(BJ)
  FREE ENERGIE OF THE ION-ELECTRON SYSTEM (eV)
  ---------------------------------------------------
  free  energy   TOTEN  =      -471.60995784 eV
  energy  without entropy=     -471.60995784  energy(sigma->0) =     -471.60995784
 Edisp (eV)   -3.02188
  in kB      -1.02379    -1.03505    -1.27850    -0.02803    -0.08778    -0.00770
  external pressure =       -1.11 kB  Pullay stress =        0.00 kB
 VOLUME and BASIS-vectors are now :
 -----------------------------------------------------------------------------
  energy-cutoff  :      600.00
  volume of cell :      895.90
      direct lattice vectors                 reciprocal lattice vectors
     5.775233273  0.000966227 -0.005711953     0.173177942  0.004190224  0.025746061
    -0.198094742  8.259131398 -0.011728770     0.000006144  0.121116171  0.026699640
    -2.693415129 -4.142300144 18.791117488     0.000052645  0.000076870  0.053241124
  length of vectors
     5.775236178  8.261515027 19.429854142     0.175131428  0.124024182  0.053241205

VASP's OUTCAR for polymorph S53, relaxed in r2SCAN+D4
  FREE ENERGIE OF THE ION-ELECTRON SYSTEM (eV)
  ---------------------------------------------------
  free  energy   TOTEN  =      -470.92545100 eV
  energy  without entropy=     -470.92545100  energy(sigma->0) =     -470.92545100
  Edisp (eV):   -2.31083
  in kB      -1.03664    -0.86788    -1.11162     0.01337    -0.15572    -0.01758
  external pressure =       -1.01 kB  Pullay stress =        0.00 kB
 VOLUME and BASIS-vectors are now :
 -----------------------------------------------------------------------------
  energy-cutoff  :      600.00
  volume of cell :      909.30
      direct lattice vectors                 reciprocal lattice vectors
     5.782054712 -0.003011576  0.012120065     0.172898962  0.004532688  0.024949690
    -0.204012654  8.270616707 -0.088760586     0.000005560  0.121204851  0.027464118
    -2.636545922 -4.317695399 19.055419684    -0.000109945  0.000561692  0.052590568
  length of vectors
     5.782068199  8.273608664 19.715549378     0.174748629  0.124277487  0.052593682

VASP's OUTCAR for polymorph S53, relaxed in r2SCAN+rVV10
  FREE ENERGIE OF THE ION-ELECTRON SYSTEM (eV)
  ---------------------------------------------------
  free  energy   TOTEN  =      -457.35970807 eV
  energy  without entropy=     -457.35970807  energy(sigma->0) =     -457.35970807
  in kB      -0.94951    -0.99042    -1.16442    -0.03071     0.07069     0.00507
  external pressure =       -1.03 kB  Pullay stress =        0.00 kB
 VOLUME and BASIS-vectors are now :
 -----------------------------------------------------------------------------
  energy-cutoff  :      600.00
  volume of cell :      882.40
      direct lattice vectors                 reciprocal lattice vectors
     5.774799029 -0.000000000  0.000000000     0.173166199  0.004186984  0.025929582
    -0.199460073  8.249314130  0.000000000     0.000000000  0.121222199  0.026898775
    -2.674205027 -4.110166213 18.522902691    -0.000000000 -0.000000000  0.053987219
  length of vectors
     5.774799029  8.251725149 19.160969780     0.175146815  0.124170712  0.053987219

VASP's OUTCAR for polymorph S48, relaxed in r2SCAN+D3(BJ)
  FREE ENERGIE OF THE ION-ELECTRON SYSTEM (eV)
  ---------------------------------------------------
  free  energy   TOTEN  =      -471.64658144 eV
  energy  without entropy=     -471.64658144  energy(sigma->0) =     -471.64658144
 Edisp (eV)   -3.03665
  in kB      -1.81063    -1.84622    -2.19452    -0.00120    -0.04680     0.03731
  external pressure =       -1.95 kB  Pullay stress =        0.00 kB
 VOLUME and BASIS-vectors are now :
 -----------------------------------------------------------------------------
  energy-cutoff  :      600.00
  volume of cell :      881.10
      direct lattice vectors                 reciprocal lattice vectors
     5.769616432  0.001585742 -0.001003943     0.173325256  0.004291146  0.026943394
    -0.196604338  8.268833684 -0.052193569    -0.000028490  0.121109343  0.027563053
    -2.770911198 -4.210036047 18.495619835     0.000009328  0.000341996  0.054146099
  length of vectors
     5.769616737  8.271335317 19.170036658     0.175459411  0.124206262  0.054147180

VASP's OUTCAR for polymorph S48, relaxed in r2SCAN+D4
  FREE ENERGIE OF THE ION-ELECTRON SYSTEM (eV)
  ---------------------------------------------------
  free  energy   TOTEN  =      -470.95403013 eV
  energy  without entropy=     -470.95403013  energy(sigma->0) =     -470.95403013
  Edisp (eV):   -2.32034
  in kB      -1.74196    -1.82062    -2.06599     0.08975     0.15729    -0.01299
  external pressure =       -1.88 kB  Pullay stress =        0.00 kB
 VOLUME and BASIS-vectors are now :
 -----------------------------------------------------------------------------
  energy-cutoff  :      600.00
  volume of cell :      894.28
      direct lattice vectors                 reciprocal lattice vectors
     5.772343228 -0.004603061 -0.004816544     0.173265803  0.004558224  0.026720868
    -0.205560424  8.280367215 -0.079607252     0.000119544  0.121035856  0.027594998
    -2.779771839 -4.272925895 18.753744922     0.000045007  0.000514952  0.053446683
  length of vectors
     5.772347073  8.283300889 19.434196042     0.175373375  0.124141760  0.053449183

VASP's OUTCAR for polymorph S48, relaxed in r2SCAN+rVV10
  FREE ENERGIE OF THE ION-ELECTRON SYSTEM (eV)
  ---------------------------------------------------
  free  energy   TOTEN  =      -457.40308345 eV
  energy  without entropy=     -457.40308345  energy(sigma->0) =     -457.40308345
  in kB      -1.21643    -1.34078    -1.34074    -0.00749    -0.06768     0.03143
  external pressure =       -1.30 kB  Pullay stress =        0.00 kB
 VOLUME and BASIS-vectors are now :
 -----------------------------------------------------------------------------
  energy-cutoff  :      600.00
  volume of cell :      860.88
      direct lattice vectors                 reciprocal lattice vectors
     5.768369126  0.000216323 -0.000566973     0.173361767  0.004201326  0.027464436
    -0.199141554  8.260040913 -0.006539108    -0.000001856  0.121086354  0.027313624
    -2.764115368 -4.076413393 18.071307549     0.000005438  0.000043947  0.055347084
  length of vectors
     5.768369158  8.262443706 18.730446777     0.175574054  0.124128720  0.055347102

VASP's OUTCAR for polymorph S66, relaxed in r2SCAN+D3(BJ)
  FREE ENERGIE OF THE ION-ELECTRON SYSTEM (eV)
  ---------------------------------------------------
  free  energy   TOTEN  =      -471.71321585 eV
  energy  without entropy=     -471.71321585  energy(sigma->0) =     -471.71321585
 Edisp (eV)   -3.05193
  in kB      -2.12952    -2.05197    -2.03403     0.09636     0.00884     0.09320
  external pressure =       -2.07 kB  Pullay stress =        0.00 kB
 VOLUME and BASIS-vectors are now :
 -----------------------------------------------------------------------------
  energy-cutoff  :      600.00
  volume of cell :      864.08
      direct lattice vectors                 reciprocal lattice vectors
     5.750609984 -0.001302430  0.007101425     0.173889539  0.005183895  0.005045926
    -0.247632792  8.320687141 -0.014430484    -0.000000204  0.120220901  0.022213919
    -0.424668696 -3.337727865 18.063655051    -0.000068362  0.000094003  0.055375544
  length of vectors
     5.750614516  8.324383745 18.374340930     0.174039955  0.122255974  0.055375666

VASP's OUTCAR for polymorph S66, relaxed in r2SCAN+D4
  FREE ENERGIE OF THE ION-ELECTRON SYSTEM (eV)
  ---------------------------------------------------
  free  energy   TOTEN  =      -471.02769936 eV
  energy  without entropy=     -471.02769936  energy(sigma->0) =     -471.02769936
  Edisp (eV):   -2.35163
  in kB      -1.39301    -1.28728    -1.32409     0.06556     0.04115     0.04320
  external pressure =       -1.33 kB  Pullay stress =        0.00 kB
 VOLUME and BASIS-vectors are now :
 -----------------------------------------------------------------------------
  energy-cutoff  :      600.00
  volume of cell :      869.46
      direct lattice vectors                 reciprocal lattice vectors
     5.752901884 -0.003383890  0.001887494     0.173826705  0.005246912  0.005178380
    -0.250742046  8.328248512 -0.021612882     0.000063376  0.120132808  0.022208327
    -0.439569716 -3.356165732 18.155958564    -0.000017996  0.000142461  0.055104235
  length of vectors
     5.752903189  8.332050286 18.468781805     0.173982957  0.122168348  0.055104422

VASP's OUTCAR for polymorph S66, relaxed in r2SCAN+rVV10
  FREE ENERGIE OF THE ION-ELECTRON SYSTEM (eV)
  ---------------------------------------------------
  free  energy   TOTEN  =      -457.49600503 eV
  energy  without entropy=     -457.49600503  energy(sigma->0) =     -457.49600503
  in kB      -1.77827    -1.66290    -1.53605     0.15189     0.05862    -0.05960
  external pressure =       -1.66 kB  Pullay stress =        0.00 kB
 VOLUME and BASIS-vectors are now :
 -----------------------------------------------------------------------------
  energy-cutoff  :      600.00
  volume of cell :      838.74
      direct lattice vectors                 reciprocal lattice vectors
     5.747249434 -0.006735016 -0.062903511     0.174039516  0.005018620  0.003413342
    -0.237276261  8.314500495 -0.126524087     0.000368775  0.120598565  0.020781206
    -0.257786357 -3.032441409 17.602594391     0.000624587  0.000884774  0.056971377
  length of vectors
     5.747597608  8.318847687 17.863747760     0.174145315  0.122376502  0.056981670

VASP's OUTCAR for polymorph S18, relaxed in r2SCAN+D3(BJ)
  FREE ENERGIE OF THE ION-ELECTRON SYSTEM (eV)
  ---------------------------------------------------
  free  energy   TOTEN  =      -471.69927067 eV
  energy  without entropy=     -471.69927067  energy(sigma->0) =     -471.69927067
 Edisp (eV)   -3.08542
  in kB      -1.89690    -1.81928    -1.70748    -0.02262    -0.03483     0.01929
  external pressure =       -1.81 kB  Pullay stress =        0.00 kB
 VOLUME and BASIS-vectors are now :
 -----------------------------------------------------------------------------
  energy-cutoff  :      600.00
  volume of cell :      857.66
      direct lattice vectors                 reciprocal lattice vectors
     5.773617630  0.000823477 -0.003693419     0.173199344 -0.004948550 -0.004680247
     0.236739751  8.283280618  0.002765899    -0.000018898  0.120726531 -0.002624082
     0.495742212  0.389874319 17.933438638     0.000035674 -0.000019639  0.055761195
  length of vectors
     5.773618870  8.286663452 17.944525174     0.173333222  0.120755047  0.055761210

VASP's OUTCAR for polymorph S18, relaxed in r2SCAN+D4
  FREE ENERGIE OF THE ION-ELECTRON SYSTEM (eV)
  ---------------------------------------------------
  free  energy   TOTEN  =      -470.98353725 eV
  energy  without entropy=     -470.98353725  energy(sigma->0) =     -470.98353725
  Edisp (eV):   -2.35943
  in kB      -3.03793    -3.24866    -1.11526     0.46136    -0.34941    -0.02691
  external pressure =       -2.47 kB  Pullay stress =        0.00 kB
 VOLUME and BASIS-vectors are now :
 -----------------------------------------------------------------------------
  energy-cutoff  :      600.00
  volume of cell :      869.45
      direct lattice vectors                 reciprocal lattice vectors
     5.796790105 -0.002582598 -0.006699080     0.172501844 -0.004820044 -0.004563639
     0.232802766  8.320479368  0.011795633     0.000050379  0.120187858 -0.002740339
     0.488372725  0.410801252 18.026210078     0.000064074 -0.000080437  0.055474875
  length of vectors
     5.796794552  8.323743940 18.037503025     0.172629504  0.120219105  0.055474970

VASP's OUTCAR for polymorph S18, relaxed in r2SCAN+rVV10
  FREE ENERGIE OF THE ION-ELECTRON SYSTEM (eV)
  ---------------------------------------------------
  free  energy   TOTEN  =      -457.48263859 eV
  energy  without entropy=     -457.48263859  energy(sigma->0) =     -457.48263859
  in kB      -1.64409    -1.57685    -1.45654    -0.01893     0.08257    -0.02282
  external pressure =       -1.56 kB  Pullay stress =        0.00 kB
 VOLUME and BASIS-vectors are now :
 -----------------------------------------------------------------------------
  energy-cutoff  :      600.00
  volume of cell :      842.86
      direct lattice vectors                 reciprocal lattice vectors
     5.774550205  0.005486664  0.021063543     0.173193634 -0.004772723 -0.004232275
     0.227783957  8.277739118 -0.013380137    -0.000104444  0.120804226 -0.002834020
     0.442335933  0.414077706 17.634365138    -0.000206952  0.000097361  0.056710362
  length of vectors
     5.774591228  8.280883375 17.644771329     0.173311067  0.120837510  0.056710823

VASP's OUTCAR for polymorph S36, relaxed in r2SCAN+D3(BJ)
  FREE ENERGIE OF THE ION-ELECTRON SYSTEM (eV)
  ---------------------------------------------------
  free  energy   TOTEN  =      -471.80062441 eV
  energy  without entropy=     -471.80062441  energy(sigma->0) =     -471.80062441
 Edisp (eV)   -3.14947
  in kB      -2.01407    -1.74266    -1.93356     0.06644     0.00703     0.02135
  external pressure =       -1.90 kB  Pullay stress =        0.00 kB
 VOLUME and BASIS-vectors are now :
 -----------------------------------------------------------------------------
  energy-cutoff  :      600.00
  volume of cell :      823.43
      direct lattice vectors                 reciprocal lattice vectors
     5.790421690 -0.002312171  0.012925221     0.172679052  0.005317669  0.009884907
    -0.256226895  8.304299147  0.008649886    -0.000001014  0.120396616  0.021991921
    -0.883680393 -3.127038557 17.119194105    -0.000130374 -0.000064848  0.058395390
  length of vectors
     5.790436578  8.308255615 17.424869238     0.173043475  0.122388683  0.058395571

VASP's OUTCAR for polymorph S36, relaxed in r2SCAN+D4
  FREE ENERGIE OF THE ION-ELECTRON SYSTEM (eV)
  ---------------------------------------------------
  free  energy   TOTEN  =      -471.09776542 eV
  energy  without entropy=     -471.09776542  energy(sigma->0) =     -471.09776542
  Edisp (eV):   -2.42574
  in kB      -1.66596    -1.60323    -1.51477     0.06419     0.17464     0.01019
  external pressure =       -1.59 kB  Pullay stress =        0.00 kB
 VOLUME and BASIS-vectors are now :
 -----------------------------------------------------------------------------
  energy-cutoff  :      600.00
  volume of cell :      831.09
      direct lattice vectors                 reciprocal lattice vectors
     5.787699190 -0.006687278  0.022603064     0.172749371  0.005424382  0.009506572
    -0.262369593  8.312036914  0.024879879     0.000054720  0.120244636  0.021563694
    -0.852816945 -3.095467447 17.263276818    -0.000226262 -0.000180399  0.057882905
  length of vectors
     5.787747190  8.316213951 17.559326353     0.173095766  0.122162877  0.057883629

VASP's OUTCAR for polymorph S36, relaxed in r2SCAN+rVV10
  FREE ENERGIE OF THE ION-ELECTRON SYSTEM (eV)
  ---------------------------------------------------
  free  energy   TOTEN  =      -457.62980543 eV
  energy  without entropy=     -457.62980543  energy(sigma->0) =     -457.62980543
  in kB      -2.35242    -2.24968    -2.23884     0.03921     0.02838     0.06300
  external pressure =       -2.28 kB  Pullay stress =        0.00 kB
 VOLUME and BASIS-vectors are now :
 -----------------------------------------------------------------------------
  energy-cutoff  :      600.00
  volume of cell :      807.38
      direct lattice vectors                 reciprocal lattice vectors
     5.794776495  0.001045848  0.010005546     0.172549652  0.005277285  0.010775337
    -0.254633056  8.293380654  0.015805923    -0.000061099  0.120532786  0.022786928
    -0.951525098 -3.175066564 16.792148456    -0.000102756 -0.000116598  0.059523772
  length of vectors
     5.794785227  8.297303808 17.116153115     0.172966297  0.122667845  0.059523975

VASP's OUTCAR for polymorph S5, relaxed in r2SCAN+D3(BJ)
  FREE ENERGIE OF THE ION-ELECTRON SYSTEM (eV)
  ---------------------------------------------------
  free  energy   TOTEN  =      -471.81188544 eV
  energy  without entropy=     -471.81188544  energy(sigma->0) =     -471.81188544
 Edisp (eV)   -3.12331
  in kB      -2.13879    -2.05579    -1.99233     0.01947    -0.01022    -0.02370
  external pressure =       -2.06 kB  Pullay stress =        0.00 kB
 VOLUME and BASIS-vectors are now :
 -----------------------------------------------------------------------------
  energy-cutoff  :      600.00
  volume of cell :      834.98
      direct lattice vectors                 reciprocal lattice vectors
     5.776582658 -0.000651580 -0.006630849     0.173137752  0.004469205  0.021358412
    -0.212805151  8.299231526 -0.011534728     0.000043939  0.120530950  0.026434031
    -2.050879696 -3.820680406 17.424521588     0.000065916  0.000081490  0.057416012
  length of vectors
     5.776586501  8.301967418 17.955992283     0.174507412  0.123395583  0.057416107

VASP's OUTCAR for polymorph S5, relaxed in r2SCAN+D4
  FREE ENERGIE OF THE ION-ELECTRON SYSTEM (eV)
  ---------------------------------------------------
  free  energy   TOTEN  =      -471.11088172 eV
  energy  without entropy=     -471.11088172  energy(sigma->0) =     -471.11088172
  Edisp (eV):   -2.39761
  in kB      -2.08384    -2.03970    -1.99272     0.04216    -0.12149     0.00730
  external pressure =       -2.04 kB  Pullay stress =        0.00 kB
 VOLUME and BASIS-vectors are now :
 -----------------------------------------------------------------------------
  energy-cutoff  :      600.00
  volume of cell :      845.40
      direct lattice vectors                 reciprocal lattice vectors
     5.774388466 -0.005453752 -0.011228467     0.173224282  0.004686596  0.021261916
    -0.219618082  8.309099283 -0.042244900     0.000165451  0.120489410  0.026562566
    -2.060530079 -3.886942517 17.644241544     0.000110633  0.000291465  0.056752843
  length of vectors
     5.774401958  8.312108495 18.184426469     0.174587185  0.123382718  0.056753699

VASP's OUTCAR for polymorph S5, relaxed in r2SCAN+rVV10
  FREE ENERGIE OF THE ION-ELECTRON SYSTEM (eV)
  ---------------------------------------------------
  free  energy   TOTEN  =      -457.63434795 eV
  energy  without entropy=     -457.63434795  energy(sigma->0) =     -457.63434795
  in kB      -1.61113    -1.67905    -1.60473     0.01356     0.03265     0.06382
  external pressure =       -1.63 kB  Pullay stress =        0.00 kB
 VOLUME and BASIS-vectors are now :
 -----------------------------------------------------------------------------
  energy-cutoff  :      600.00
  volume of cell :      816.19
      direct lattice vectors                 reciprocal lattice vectors
     5.774592484 -0.000846134 -0.000810897     0.173176068  0.004391935  0.021588631
    -0.210582349  8.289326227  0.002855370     0.000021449  0.120628355  0.026870917
    -2.029190212 -3.797662198 17.050005120     0.000008233 -0.000019993  0.058647535
  length of vectors
     5.774592603  8.292001108 17.585292880     0.174571787  0.123584978  0.058647539

VASP's OUTCAR for polymorph S3, relaxed in r2SCAN+D3(BJ)
  FREE ENERGIE OF THE ION-ELECTRON SYSTEM (eV)
  ---------------------------------------------------
  free  energy   TOTEN  =      -471.79981790 eV
  energy  without entropy=     -471.79981790  energy(sigma->0) =     -471.79981790
 Edisp (eV)   -3.12671
  in kB      -2.12462    -2.02297    -1.91835    -0.01673    -0.04145     0.00230
  external pressure =       -2.02 kB  Pullay stress =        0.00 kB
 VOLUME and BASIS-vectors are now :
 -----------------------------------------------------------------------------
  energy-cutoff  :      600.00
  volume of cell :      834.21
      direct lattice vectors                 reciprocal lattice vectors
     5.784869743  0.001226448  0.007598644     0.172897581 -0.004379259 -0.024295494
     0.209084287  8.292310412 -0.006750633     0.000006145  0.120573846 -0.024139183
     2.531925396  3.481544993 17.390763417    -0.000075543  0.000048717  0.057503034
  length of vectors
     5.784874864  8.294948690 17.915648299     0.174651145  0.122966469  0.057503104

VASP's OUTCAR for polymorph S3, relaxed in r2SCAN+D4
  FREE ENERGIE OF THE ION-ELECTRON SYSTEM (eV)
  ---------------------------------------------------
  free  energy   TOTEN  =      -471.10035183 eV
  energy  without entropy=     -471.10035183  energy(sigma->0) =     -471.10035183
  Edisp (eV):   -2.39345
  in kB      -1.93387    -1.83872    -1.76722    -0.02578    -0.00143    -0.05629
  external pressure =       -1.85 kB  Pullay stress =        0.00 kB
 VOLUME and BASIS-vectors are now :
 -----------------------------------------------------------------------------
  energy-cutoff  :      600.00
  volume of cell :      848.16
      direct lattice vectors                 reciprocal lattice vectors
     5.780059766  0.006071904  0.034743336     0.173161959 -0.004597752 -0.024711307
     0.215851097  8.304868093 -0.032638020     0.000014140  0.120319055 -0.023379827
     2.612947233  3.433463966 17.671135311    -0.000340429  0.000231265  0.056594863
  length of vectors
     5.780167373  8.307736814 18.190249894     0.174976718  0.122569537  0.056596359

VASP's OUTCAR for polymorph S3, relaxed in r2SCAN+rVV10
  FREE ENERGIE OF THE ION-ELECTRON SYSTEM (eV)
  ---------------------------------------------------
  free  energy   TOTEN  =      -457.62019878 eV
  energy  without entropy=     -457.62019878  energy(sigma->0) =     -457.62019878
  in kB      -1.98600    -2.03390    -2.09321     0.03264    -0.03903     0.01395
  external pressure =       -2.04 kB  Pullay stress =        0.00 kB
 VOLUME and BASIS-vectors are now :
 -----------------------------------------------------------------------------
  energy-cutoff  :      600.00
  volume of cell :      819.56
      direct lattice vectors                 reciprocal lattice vectors
     5.785293345 -0.002041701 -0.109286283     0.173434683  0.004131344  0.030763977
    -0.203808918  8.286630939  0.036166162     0.000517223  0.120579359  0.025127575
    -2.955065928 -3.558580036 17.137337103     0.001104916 -0.000228121  0.058495279
  length of vectors
     5.786325842  8.289215789 17.750612087     0.176190463  0.123170793  0.058506158

VASP's OUTCAR for polymorph S2, relaxed in r2SCAN+D3(BJ)
  FREE ENERGIE OF THE ION-ELECTRON SYSTEM (eV)
  ---------------------------------------------------
  free  energy   TOTEN  =      -471.74465502 eV
  energy  without entropy=     -471.74465502  energy(sigma->0) =     -471.74465502
 Edisp (eV)   -3.08476
  in kB      -1.61317    -1.55908    -1.63056     0.06464     0.01684    -0.01850
  external pressure =       -1.60 kB  Pullay stress =        0.00 kB
 VOLUME and BASIS-vectors are now :
 -----------------------------------------------------------------------------
  energy-cutoff  :      600.00
  volume of cell :      852.47
      direct lattice vectors                 reciprocal lattice vectors
     5.775344556 -0.000281809  0.004489986     0.173149441  0.004411221  0.000793728
    -0.210870134  8.275383285  0.009453086     0.000004056  0.120837724  0.002366734
    -0.072862520 -0.349338662 17.836218772    -0.000043590 -0.000065154  0.056064241
  length of vectors
     5.775346308  8.278074902 17.839788298     0.173207441  0.120860899  0.056064296

VASP's OUTCAR for polymorph S2, relaxed in r2SCAN+D4
  FREE ENERGIE OF THE ION-ELECTRON SYSTEM (eV)
  ---------------------------------------------------
  free  energy   TOTEN  =      -471.04331214 eV
  energy  without entropy=     -471.04331214  energy(sigma->0) =     -471.04331214
  Edisp (eV):   -2.38873
  in kB      -2.67911    -2.73314    -1.23647    -0.15618    -0.13819    -0.00981
  external pressure =       -2.22 kB  Pullay stress =        0.00 kB
 VOLUME and BASIS-vectors are now :
 -----------------------------------------------------------------------------
  energy-cutoff  :      600.00
  volume of cell :      850.63
      direct lattice vectors                 reciprocal lattice vectors
     5.786043992  0.000414824 -0.001200691     0.172829545  0.004382358  0.000972700
    -0.210263002  8.292435249 -0.000778688    -0.000008120  0.120591869  0.002532029
    -0.090339869 -0.372250559 17.728732468     0.000011705  0.000005593  0.056405789
  length of vectors
     5.786044131  8.295100571 17.732870232     0.172887833  0.120618448  0.056405790

VASP's OUTCAR for polymorph S2, relaxed in r2SCAN+rVV10
  FREE ENERGIE OF THE ION-ELECTRON SYSTEM (eV)
  ---------------------------------------------------
  free  energy   TOTEN  =      -457.53109376 eV
  energy  without entropy=     -457.53109376  energy(sigma->0) =     -457.53109376
  in kB      -1.76646    -1.57868    -1.68122     0.09691    -0.05189    -0.04130
  external pressure =       -1.68 kB  Pullay stress =        0.00 kB
 VOLUME and BASIS-vectors are now :
 -----------------------------------------------------------------------------
  energy-cutoff  :      600.00
  volume of cell :      837.28
      direct lattice vectors                 reciprocal lattice vectors
     5.776355974  0.001673627 -0.020181097     0.173121998 -0.004356895  0.000346617
     0.208080208  8.267414279 -0.008681859    -0.000044355  0.120955121 -0.002664586
    -0.025382888  0.386224276 17.532530377     0.000199253  0.000054880  0.057035912
  length of vectors
     5.776391470  8.270036977 17.536802299     0.173177160  0.120984476  0.057036287

VASP's OUTCAR for polymorph F1, relaxed in r2SCAN+D3(BJ)
  FREE ENERGIE OF THE ION-ELECTRON SYSTEM (eV)
  ---------------------------------------------------
  free  energy   TOTEN  =      -471.79442231 eV
  energy  without entropy=     -471.79442231  energy(sigma->0) =     -471.79442231
 Edisp (eV)   -3.16552
  in kB      -2.28095    -2.48750    -1.59986     0.05148     0.15251    -0.12086
  external pressure =       -2.12 kB  Pullay stress =        0.00 kB
 VOLUME and BASIS-vectors are now :
 -----------------------------------------------------------------------------
  energy-cutoff  :      600.00
  volume of cell :      821.95
      direct lattice vectors                 reciprocal lattice vectors
     5.792891600  0.000135609  0.005668921     0.172653596 -0.004044581 -0.028756808
     0.194944460  8.297998877  0.003336001     0.000004433  0.120513859 -0.007413238
     2.873201821  1.051931616 17.102524328    -0.000057230 -0.000022167  0.058481879
  length of vectors
     5.792894376  8.300289142 17.374066514     0.175078774  0.120741651  0.058481911

VASP's OUTCAR for polymorph F1, relaxed in r2SCAN+D4
  FREE ENERGIE OF THE ION-ELECTRON SYSTEM (eV)
  ---------------------------------------------------
  free  energy   TOTEN  =      -471.03935143 eV
  energy  without entropy=     -471.03935143  energy(sigma->0) =     -471.03935143
  Edisp (eV):   -2.40419
  in kB      -1.39020    -2.01310    -0.99031     0.07908     0.28861    -0.43766
  external pressure =       -1.46 kB  Pullay stress =        0.00 kB
 VOLUME and BASIS-vectors are now :
 -----------------------------------------------------------------------------
  energy-cutoff  :      600.00
  volume of cell :      825.25
      direct lattice vectors                 reciprocal lattice vectors
     5.795122504  0.001551512  0.011719064     0.172618370 -0.004092246 -0.028863442
     0.197045140  8.307149698  0.000648382    -0.000017359  0.120379218 -0.007353116
     2.892198762  1.047884433 17.148281923    -0.000117966 -0.000001755  0.058334883
  length of vectors
     5.795134561  8.309486345 17.422010458     0.175062693  0.120603586  0.058335002

VASP's OUTCAR for polymorph F1, relaxed in r2SCAN+rVV10
  FREE ENERGIE OF THE ION-ELECTRON SYSTEM (eV)
  ---------------------------------------------------
  free  energy   TOTEN  =      -457.60781399 eV
  energy  without entropy=     -457.60781399  energy(sigma->0) =     -457.60781399
  in kB      -1.83923    -1.94421    -1.99174    -0.06781    -0.03998     0.02356
  external pressure =       -1.93 kB  Pullay stress =        0.00 kB
 VOLUME and BASIS-vectors are now :
 -----------------------------------------------------------------------------
  energy-cutoff  :      600.00
  volume of cell :      809.94
      direct lattice vectors                 reciprocal lattice vectors
     5.790443384 -0.002864498 -0.021847144     0.172812063  0.004038843  0.029610043
    -0.190638708  8.284311569 -0.017371384     0.000086881  0.120727183  0.007197925
    -2.871789019 -1.005395556 16.897659046     0.000223520  0.000129334  0.059225478
  length of vectors
     5.790485306  8.286522977 17.169416811     0.175376954  0.120941599  0.059226041

VASP's OUTCAR for polymorph S9, relaxed in r2SCAN+D3(BJ)
  FREE ENERGIE OF THE ION-ELECTRON SYSTEM (eV)
  ---------------------------------------------------
  free  energy   TOTEN  =      -471.71647999 eV
  energy  without entropy=     -471.71647999  energy(sigma->0) =     -471.71647999
 Edisp (eV)   -3.10065
  in kB      -1.81567    -1.77746    -1.65189    -0.00608    -0.06013     0.02499
  external pressure =       -1.75 kB  Pullay stress =        0.00 kB
 VOLUME and BASIS-vectors are now :
 -----------------------------------------------------------------------------
  energy-cutoff  :      600.00
  volume of cell :      848.85
      direct lattice vectors                 reciprocal lattice vectors
     5.779986688 -0.001728152 -0.005348303     0.173007766 -0.004517147 -0.001796726
     0.216084950  8.283695740 -0.019089426     0.000033559  0.120711882 -0.002736907
     0.194597720  0.401883681 17.727554157     0.000052232  0.000128622  0.056405872
  length of vectors
     5.779989421  8.286535598 17.733176680     0.173076052  0.120742910  0.056406042

VASP's OUTCAR for polymorph S9, relaxed in r2SCAN+D4
  FREE ENERGIE OF THE ION-ELECTRON SYSTEM (eV)
  ---------------------------------------------------
  free  energy   TOTEN  =      -471.01796914 eV
  energy  without entropy=     -471.01796914  energy(sigma->0) =     -471.01796914
  Edisp (eV):   -2.37414
  in kB      -1.74452    -1.73822    -1.66999     0.03488    -0.00008     0.00065
  external pressure =       -1.72 kB  Pullay stress =        0.00 kB
 VOLUME and BASIS-vectors are now :
 -----------------------------------------------------------------------------
  energy-cutoff  :      600.00
  volume of cell :      861.38
      direct lattice vectors                 reciprocal lattice vectors
     5.782498598 -0.002033237 -0.018379785     0.172929559 -0.004507200 -0.001409314
     0.215742917  8.292244116 -0.047170841     0.000035052  0.120580557 -0.002311169
     0.155352978  0.344226271 17.961662971     0.000177047  0.000312056  0.055666621
  length of vectors
     5.782528166  8.295184300 17.965632829     0.172994027  0.120602710  0.055667777

VASP's OUTCAR for polymorph S9, relaxed in r2SCAN+rVV10
  FREE ENERGIE OF THE ION-ELECTRON SYSTEM (eV)
  ---------------------------------------------------
  free  energy   TOTEN  =      -457.50241541 eV
  energy  without entropy=     -457.50241541  energy(sigma->0) =     -457.50241541
  in kB      -1.37023    -1.30737    -1.49571    -0.10418    -0.00800     0.00659
  external pressure =       -1.39 kB  Pullay stress =        0.00 kB
 VOLUME and BASIS-vectors are now :
 -----------------------------------------------------------------------------
  energy-cutoff  :      600.00
  volume of cell :      833.00
      direct lattice vectors                 reciprocal lattice vectors
     5.776590684  0.009777729  0.022291376     0.173124734 -0.004283528 -0.001293885
     0.204536494  8.275015864 -0.027771022    -0.000191117  0.120838742 -0.003477739
     0.142650508  0.501742955 17.425895857    -0.000221767  0.000198056  0.057381972
  length of vectors
     5.776641969  8.277589864 17.433701316     0.173182552  0.120888928  0.057382742
